# The defects' optical transitions: TiSi3PbSe9, polymorph F2

The nominal charges in TiSi3PbSe9 are Ti +4, Si +4, Pb +2 and Se -2.

Light moves an electron faster than the atoms can follow. So a defect absorbs at its level's distance from a band plus the energy by which its new charge then relaxes, and emits at that distance less the relaxation of its old one. Each of those relaxation energies needs one charge calculated with the atoms where the other charge had left them.

The supercell of 112 atoms, the settings of VASP's r²SCAN+rVV10, the formation energy and the crystal's chemical potentials are those of the native point defects. There the perfect cell's energy was −1848.8366 eV, and HSE06's band edges gave E_v = 2.317 eV and a gap of 1.36 eV.

In such a cell the atoms screen the old charge q′, and only the electrons screen the new one, q. A unit charge's images cost 0.1748 eV with the electronic permittivity (as DFT gave it for the dielectric response, with principal values of 6.69, 7.23 and 9.40) and 0.1004 eV with the static one, so the relaxed atoms hold a charge p = −q′(1 − 0.1004/0.1748). After Gake, Kumagai, Freysoldt and Oba, the correction is then the old charge's own, less 0.1748(q′ + p)², plus 0.1748(q + p)², less (q + p)C + (q − q′)C′. C is the constant by which the sudden change of potential at the far atoms differs from a point charge's, and C′ is the old charge's such constant, from its table. That point charge is put on the atom with the largest share of the orbital, if that is over a quarter, and otherwise on the defect. A transition's error bar has those two constants' scatter and the two states' change with k. Levels in the gap were taken with common defects first. The list needn't be complete, and some of its defects may be rare.

## The Si-on-Ti antisite (0/−1)

Among the native defects, the two relaxed states gave these values.

| State | E_defect − E_perfect (eV) | Far atoms' constant (V) | E_corr (eV) | E_f against the pure elements, at E_F = 0 (eV) |
|---|---|---|---|---|
| Si-on-Ti antisite at 0 | 6.750 | 0.000 | 0.000 | 2.75 |
| Si-on-Ti antisite at −1 | 10.006 | −0.046 | 0.055 | 3.75 |

At charge 0, with the atoms of charge −1, VASP ended with these iterations and levels, in eV.

```
       N       E                     dE             d eps       ncg     rms          rms(c)
...
DAV:   6    -0.184189953763E+04    0.34127E-02   -0.29542E-01   944   0.123E+00    0.931E-01
DAV:   7    -0.184189022831E+04    0.93093E-02   -0.85720E-02   920   0.624E-01    0.528E-01
DAV:   8    -0.184188898465E+04    0.12437E-02   -0.16791E-02   936   0.260E-01    0.250E-01
DAV:   9    -0.184188917873E+04   -0.19409E-03   -0.53790E-03   936   0.152E-01    0.140E-01
DAV:  10    -0.184188918056E+04   -0.18296E-05   -0.29942E-03   832   0.121E-01    0.117E-01
DAV:  11    -0.184188907734E+04    0.10322E-03   -0.44662E-04   472   0.630E-02
   1 F= -.18418891E+04 E0= -.18418891E+04  d E =-.389341E-29

  free  energy   TOTEN  =     -1841.88907734 eV
  energy  without entropy=    -1841.88907734  energy(sigma->0) =    -1841.88907734

 k-point     1 :       0.2300    0.2700   -0.2500
  band No.  band energies     occupation
    352       2.2172      2.00000
    353       2.2461      2.00000
    354       2.2952      2.00000
    355       2.3374      2.00000
    356       2.3707      2.00000
    357       2.4241      2.00000
    358       3.0628      0.00000
    359       3.4194      0.00000
    360       3.4771      0.00000
    361       3.5078      0.00000
    362       3.6098      0.00000
    363       3.6790      0.00000
```

This single point took 7 min of wall time on 16 CPU cores. Its potentials at the atoms were these, and are compared with those of the old charge's relaxed cell. Its atoms are Si 1 to 25, Ti 26 to 32, Se 33 to 104 and Pb 105 to 112.

```
       1 -90.3672       2 -90.3907       3 -90.1976       4 -90.3163       5 -90.6150
       6 -90.3500       7 -90.2759       8 -90.3171       9 -90.1535      10 -90.2124
      11 -90.4265      12 -90.3653      13 -90.8058      14 -90.3597      15 -90.3451
      16 -90.1735      17 -90.3153      18 -90.7706      19 -90.4292      20 -90.2884
      21 -90.3135      22 -90.2197      23 -90.2262      24 -90.2989      25 -90.3617
      26 -59.5902      27 -59.8330      28 -59.8600      29 -60.2719      30 -59.9919
      31 -59.8614      32 -59.9102      33 -59.3604      34 -58.8562      35 -59.3088
      36 -59.4187      37 -59.5737      38 -59.3055      39 -59.4055      40 -59.5405
      41 -59.9819      42 -59.4736      43 -59.5295      44 -59.5859      45 -58.7338
      46 -59.3545      47 -59.6087      48 -59.6897      49 -58.7646      50 -59.3251
      51 -59.2281      52 -59.1344      53 -59.3276      54 -59.3628      55 -59.4464
      56 -59.2370      57 -59.3179      58 -59.4756      59 -59.3031      60 -59.3948
      61 -59.5141      62 -59.4236      63 -58.6840      64 -59.3926      65 -59.2451
      66 -59.4886      67 -58.9035      68 -59.3033      69 -59.4172      70 -59.5317
      71 -59.4398      72 -59.3805      73 -59.3791      74 -59.3034      75 -59.4008
      76 -59.5303      77 -59.6217      78 -59.4071      79 -60.1593      80 -59.6579
      81 -58.8306      82 -59.3960      83 -60.0964      84 -59.5928      85 -58.8199
      86 -59.3588      87 -59.2788      88 -59.2394      89 -59.3417      90 -59.3494
      91 -59.4056      92 -59.2489      93 -59.3331      94 -59.5195      95 -59.3313
      96 -59.4237      97 -59.6038      98 -59.4524      99 -58.7627     100 -59.4166
     101 -59.3914     102 -59.5316     103 -58.9025     104 -59.3059     105-100.4588
     106-100.7853     107-100.5309     108-100.3573     109-100.5004     110-100.6462
     111-100.4487     112-100.5295
```

Here p = 0.426, and C = 0.018 V with a scatter of 0.031 V, so the correction is 0.055 − 0.1748 × (−0.574)² + 0.1748 × (0.426)² − (0.426)(0.018) − (+1)(−0.046) = +0.067 eV. Charge 0 then relaxes by (−1841.8891 + (0.067)) − (−1842.0871 + (0.000)) = 0.26 eV.

At charge −1, with the atoms of charge 0, VASP ended with these iterations and levels, in eV.

```
       N       E                     dE             d eps       ncg     rms          rms(c)
...
DAV:  16    -0.183867738398E+04   -0.54399E-02   -0.65670E-02  1832   0.521E-01    0.759E-01
DAV:  17    -0.183867765716E+04   -0.27318E-03   -0.20120E-02  1832   0.260E-01    0.575E-01
DAV:  18    -0.183867752190E+04    0.13526E-03   -0.98697E-03  1744   0.184E-01    0.541E-01
DAV:  19    -0.183867739193E+04    0.12997E-03   -0.33015E-03  1544   0.107E-01    0.343E-01
DAV:  20    -0.183867774357E+04   -0.35164E-03   -0.19580E-03  1512   0.880E-02    0.234E-01
DAV:  21    -0.183867782222E+04   -0.78650E-04   -0.61929E-04  1024   0.571E-02
   1 F= -.18386778E+04 E0= -.18386749E+04  d E =-.576761E-02  mag=    -0.9878

  free  energy   TOTEN  =     -1838.67782222 eV
  energy  without entropy=    -1838.67205461  energy(sigma->0) =    -1838.67493841

 spin component 1
 k-point     1 :       0.2300    0.2700   -0.2500
  band No.  band energies     occupation
    352       2.2516      1.00000
    353       2.2781      1.00000
    354       2.3032      1.00000
    355       2.3481      1.00000
    356       2.4171      1.00000
    357       2.4942      1.00000
    358       3.5908      0.00000
    359       3.8041      0.00000
    360       3.8488      0.00000
    361       3.9722      0.00000
    362       3.9834      0.00000
    363       4.0269      0.00000
 spin component 2
 k-point     1 :       0.2300    0.2700   -0.2500
  band No.  band energies     occupation
    353       2.2755      1.00000
    354       2.3050      1.00000
    355       2.3500      1.00000
    356       2.4148      1.00000
    357       2.4909      1.00000
    358       3.4230      0.87668
    359       3.4558      0.12332
    360       3.5167      0.00000
    361       3.7689      0.00000
    362       3.8643      0.00000
    363       3.9101      0.00000
    364       3.9438      0.00000
```

This single point took 5 min of wall time on 16 CPU cores. Its potentials at the atoms were these, and are compared with those of the old charge's relaxed cell. Its atoms are Si 1 to 25, Ti 26 to 32, Se 33 to 104 and Pb 105 to 112.

```
       1 -90.4830       2 -90.5065       3 -90.2863       4 -90.3987       5 -90.4866
       6 -90.2206       7 -90.4176       8 -90.4607       9 -90.2330      10 -90.3194
      11 -90.3796      12 -90.3294      13 -90.7299      14 -90.4811      15 -90.4665
      16 -90.2401      17 -90.4044      18 -90.6820      19 -90.3407      20 -90.4305
      21 -90.4498      22 -90.3245      23 -90.2990      24 -90.3019      25 -90.3549
      26 -59.4895      27 -59.7415      28 -59.7720      29 -59.5135      30 -59.3438
      31 -59.5118      32 -59.5841      33 -59.2729      34 -58.7627      35 -59.2033
      36 -59.5414      37 -59.3992      38 -59.4161      39 -59.5192      40 -59.6334
      41 -59.8958      42 -59.4618      43 -59.2788      44 -59.5990      45 -58.7409
      46 -59.2599      47 -59.3892      48 -59.7808      49 -58.8427      50 -59.4394
      51 -59.1780      52 -59.0817      53 -59.3134      54 -59.5035      55 -59.3638
      56 -59.3671      57 -59.4702      58 -59.5984      59 -59.2765      60 -59.4497
      61 -59.4802      62 -59.4988      63 -58.7701      64 -59.2625      65 -59.2178
      66 -59.6109      67 -58.9459      68 -59.4382      69 -58.8196      70 -58.9561
      71 -59.2226      72 -59.5054      73 -59.1042      74 -59.4158      75 -59.5105
      76 -59.6356      77 -59.4072      78 -59.4028      79 -60.0397      80 -59.6626
      81 -58.9030      82 -59.2058      83 -60.0231      84 -59.6845      85 -58.8087
      86 -59.4639      87 -59.0298      88 -58.9638      89 -59.2822      90 -59.4872
      91 -59.3527      92 -59.3808      93 -59.4748      94 -59.6480      95 -59.2658
      96 -59.4930      97 -59.4994      98 -59.4962      99 -58.7949     100 -59.3714
     101 -59.2439     102 -59.6520     103 -58.9830     104 -59.4258     105-100.4700
     106-100.8402     107-100.5480     108-100.3594     109-100.4666     110-100.6096
     111-100.3890     112-100.4509
```

Here p = 0.000, and C = −0.047 V with a scatter of 0.073 V, so the correction is 0.000 − 0.1748 × (0.000)² + 0.1748 × (−1.000)² − (−1.000)(−0.047) − (−1)(0.000) = +0.128 eV. Charge −1 then relaxes by (−1838.6749 + (0.128)) − (−1838.8311 + (0.055)) = 0.23 eV. At these atoms the electron is spread widely enough to count as a band's, so the defect's own relaxation energy may be larger than this.

The level is the difference of the two formation energies, 3.75 − (2.75) = 0.99 eV above the valence band. At charge −1 the electron is on a host Ti 6.1 Å away. A carrier spread out at the other charge's atoms, so the marked energies may be only bounds, with no band shape.

| The carrier comes from or goes to the | Zero-phonon line (eV) | Absorption (eV) | Emission (eV) | Width at 300 K (eV) |
|---|---|---|---|---|
| conduction band | 1.36 − 0.99 = 0.36 | 0.36 + 0.26 = 0.63 ± 0.07 | 0.36 − 0.23 = 0.13 ± 0.08 or less |  |
| valence band | 0.99 | 0.99 + 0.23 = 1.22 ± 0.08 or more | 0.99 − 0.26 = 0.73 ± 0.07 |  |

## The Se-on-Pb antisite (+1/0)

Among the native defects, the two relaxed states gave these values.

| State | E_defect − E_perfect (eV) | Far atoms' constant (V) | E_corr (eV) | E_f against the pure elements, at E_F = 0 (eV) |
|---|---|---|---|---|
| Se-on-Pb antisite at +1 | 41.081 | 0.076 | 0.024 | 1.68 |
| Se-on-Pb antisite at 0 | 43.502 | 0.000 | 0.000 | 1.76 |

At charge +1, with the atoms of charge 0, VASP ended with these iterations and levels, in eV.

```
       N       E                     dE             d eps       ncg     rms          rms(c)
...
DAV:  12    -0.180771596555E+04   -0.16156E-01   -0.51121E-01  1976   0.137E+00    0.131E+00
DAV:  13    -0.180771818880E+04   -0.22233E-02   -0.15344E-01  1880   0.836E-01    0.623E-01
DAV:  14    -0.180771599494E+04    0.21939E-02   -0.44644E-02  1824   0.401E-01    0.295E-01
DAV:  15    -0.180771654850E+04   -0.55357E-03   -0.10856E-02  1792   0.221E-01    0.199E-01
DAV:  16    -0.180771666502E+04   -0.11652E-03   -0.50038E-03  1840   0.146E-01    0.114E-01
DAV:  17    -0.180771675188E+04   -0.86858E-04   -0.12659E-03  1408   0.854E-02
   1 F= -.18077168E+04 E0= -.18077156E+04  d E =-.225976E-02  mag=     1.0000

  free  energy   TOTEN  =     -1807.71675188 eV
  energy  without entropy=    -1807.71449211  energy(sigma->0) =    -1807.71562200

 spin component 1
 k-point     1 :       0.2300    0.2700   -0.2500
  band No.  band energies     occupation
    351       2.1497      1.00000
    352       2.1691      1.00000
    353       2.2052      1.00000
    354       2.2310      1.00000
    355       2.2637      1.00000
    356       2.3058      1.00000
    357       3.2508      0.00000
    358       3.2971      0.00000
    359       3.3402      0.00000
    360       3.4212      0.00000
    361       3.4994      0.00000
    362       3.5555      0.00000
 spin component 2
 k-point     1 :       0.2300    0.2700   -0.2500
  band No.  band energies     occupation
    350       2.1511      1.00000
    351       2.1705      1.00000
    352       2.1938      1.00000
    353       2.2340      1.00000
    354       2.2597      1.00000
    355       2.3135      0.96354
    356       2.3642      0.03646
    357       3.2511      0.00000
    358       3.2972      0.00000
    359       3.3424      0.00000
    360       3.4240      0.00000
    361       3.4999      0.00000
```

This single point took 8 min of wall time on 16 CPU cores. Its potentials at the atoms were these, and are compared with those of the old charge's relaxed cell. Its atoms are Si 1 to 24, Ti 25 to 32, Se 33 to 105 and Pb 106 to 112.

```
       1 -90.4152       2 -90.3547       3 -90.5685       4 -90.2591       5 -90.5060
       6 -90.5383       7 -90.3560       8 -90.3893       9 -90.2413      10 -90.2798
      11 -90.4890      12 -90.4408      13 -90.4500      14 -90.3684      15 -90.3220
      16 -90.2442      17 -90.4977      18 -90.6863      19 -90.3385      20 -90.3697
      21 -90.2572      22 -90.2866      23 -90.4974      24 -90.4646      25 -60.0644
      26 -59.9636      27 -59.9111      28 -59.8960      29 -60.0746      30 -60.0599
      31 -59.9693      32 -60.0494      33 -59.4321      34 -59.4290      35 -59.4857
      36 -59.4061      37 -59.7819      38 -59.5309      39 -59.4241      40 -59.5560
      41 -59.4855      42 -59.7734      43 -59.6056      44 -59.5073      45 -58.8548
      46 -60.5409      47 -59.5471      48 -59.5744      49 -58.8806      50 -59.3181
      51 -59.3579      52 -59.3135      53 -59.4488      54 -59.4082      55 -59.5150
      56 -59.2880      57 -59.4157      58 -59.5834      59 -59.4621      60 -59.4701
      61 -59.6997      62 -59.5243      63 -60.0894      64 -59.5302      65 -59.4767
      66 -59.6121      67 -58.8475      68 -59.3629      69 -60.8037      70 -59.3705
      71 -59.4402      72 -59.5369      73 -59.4376      74 -59.7296      75 -59.3989
      76 -59.4490      77 -59.7490      78 -59.4927      79 -59.5558      80 -59.6376
      81 -59.5104      82 -58.8114      83 -59.5518      84 -59.5414      85 -59.5658
      86 -58.8893      87 -59.3070      88 -59.4711      89 -59.3372      90 -59.4857
      91 -59.3989      92 -59.5999      93 -59.2991      94 -59.3841      95 -59.5750
      96 -59.4584      97 -59.5195      98 -59.6942      99 -59.5217     100 -58.9303
     101 -59.4438     102 -59.4674     103 -59.5884     104 -58.8146     105 -59.3586
     106-100.5935     107-100.5641     108-100.5556     109-100.5903     110-100.5937
     111-100.5858     112-100.5615
```

Here p = 0.000, and C = 0.060 V with a scatter of 0.047 V, so the correction is 0.000 − 0.1748 × (0.000)² + 0.1748 × (1.000)² − (1.000)(0.060) − (+1)(0.000) = +0.115 eV. Charge +1 then relaxes by (−1807.7156 + (0.115)) − (−1807.7557 + (0.024)) = 0.13 eV. At these atoms the hole is spread widely enough to count as a band's, so the defect's own relaxation energy may be larger than this.

At charge 0, with the atoms of charge +1, VASP ended with these iterations and levels, in eV.

```
       N       E                     dE             d eps       ncg     rms          rms(c)
...
DAV:   5    -0.180527881120E+04    0.55124E-01   -0.14658E+00   960   0.235E+00    0.154E+00
DAV:   6    -0.180524594307E+04    0.32868E-01   -0.25505E-01   960   0.110E+00    0.764E-01
DAV:   7    -0.180524270000E+04    0.32431E-02   -0.55369E-02   920   0.438E-01    0.560E-01
DAV:   8    -0.180524168960E+04    0.10104E-02   -0.33732E-02   936   0.317E-01    0.265E-01
DAV:   9    -0.180524137945E+04    0.31016E-03   -0.62536E-03   888   0.166E-01    0.135E-01
DAV:  10    -0.180524144730E+04   -0.67853E-04   -0.15901E-03   752   0.861E-02
   1 F= -.18052414E+04 E0= -.18052414E+04  d E =-.255024E-43

  free  energy   TOTEN  =     -1805.24144730 eV
  energy  without entropy=    -1805.24144730  energy(sigma->0) =    -1805.24144730

 k-point     1 :       0.2300    0.2700   -0.2500
  band No.  band energies     occupation
    351       2.1920      2.00000
    352       2.2207      2.00000
    353       2.2407      2.00000
    354       2.2644      2.00000
    355       2.4207      2.00000
    356       2.5777      2.00000
    357       3.3009      0.00000
    358       3.3537      0.00000
    359       3.4376      0.00000
    360       3.5164      0.00000
    361       3.5880      0.00000
    362       3.6386      0.00000
```

This single point took 5 min of wall time on 16 CPU cores. Its potentials at the atoms were these, and are compared with those of the old charge's relaxed cell. Its atoms are Si 1 to 24, Ti 25 to 32, Se 33 to 105 and Pb 106 to 112.

```
       1 -90.4354       2 -90.4384       3 -90.5167       4 -90.3495       5 -90.5316
       6 -90.4530       7 -90.4466       8 -90.4810       9 -90.2982      10 -90.3311
      11 -90.4235      12 -90.4002      13 -90.5185      14 -90.4685      15 -90.2939
      16 -90.3287      17 -90.5212      18 -90.6360      19 -90.4289      20 -90.4585
      21 -90.3251      22 -90.3425      23 -90.4368      24 -90.4232      25 -60.0147
      26 -59.8751      27 -59.7159      28 -59.7361      29 -60.0700      30 -60.0221
      31 -59.8749      32 -59.9412      33 -59.3223      34 -59.3560      35 -59.2544
      36 -59.4571      37 -59.7315      38 -59.5066      39 -59.4717      40 -59.4651
      41 -59.4897      42 -59.7222      43 -59.6041      44 -59.5773      45 -58.8628
      46 -60.4254      47 -59.5402      48 -59.6741      49 -58.8703      50 -59.4013
      51 -59.0880      52 -59.0742      53 -59.3761      54 -59.4947      55 -59.4014
      56 -59.3635      57 -59.4954      58 -59.6562      59 -59.3151      60 -59.4820
      61 -59.5806      62 -59.5243      63 -59.9318      64 -59.4230      65 -59.2969
      66 -59.6927      67 -58.9148      68 -59.4332      69 -60.4634      70 -59.3184
      71 -59.3922      72 -59.4848      73 -59.5196      74 -59.6480      75 -59.4163
      76 -59.5231      77 -59.7938      78 -59.5158      79 -59.5290      80 -59.6240
      81 -59.5647      82 -58.8587      83 -59.4578      84 -59.5160      85 -59.6704
      86 -58.8910      87 -59.3791      88 -59.2975      89 -59.2104      90 -59.4281
      91 -59.4840      92 -59.4441      93 -59.3939      94 -59.4653      95 -59.6553
      96 -59.4038      97 -59.5291      98 -59.5846      99 -59.5261     100 -58.8248
     101 -59.3775     102 -59.3696     103 -59.6764     104 -58.8808     105 -59.4317
     106-100.6292     107-100.5699     108-100.5303     109-100.5344     110-100.6483
     111-100.5885     112-100.5628
```

Here p = −0.426, and C = −0.045 V with a scatter of 0.046 V, so the correction is 0.024 − 0.1748 × (0.574)² + 0.1748 × (−0.426)² − (−0.426)(−0.045) − (−1)(0.076) = +0.055 eV. Charge 0 then relaxes by (−1805.2414 + (0.055)) − (−1805.3347 + (0.000)) = 0.15 eV.

The level is the difference of the two formation energies, 1.76 − (1.68) = 0.08 eV above the valence band. Charge +1 is never the lowest, so it is metastable. A carrier spread out at the other charge's atoms, so the marked energies may be only bounds, with no band shape.

| The carrier comes from or goes to the | Zero-phonon line (eV) | Absorption (eV) | Emission (eV) | Width at 300 K (eV) |
|---|---|---|---|---|
| conduction band | 1.36 − 0.08 = 1.28 | 1.28 + 0.13 = 1.41 ± 0.05 or more | 1.28 − 0.15 = 1.13 ± 0.05 |  |
| valence band | 0.08 | 0.08 + 0.15 = 0.23 ± 0.05 | 0.08 − 0.13 = −0.05 ± 0.05 or less (so no light) |  |

## The Se-on-Pb antisite (+2/+1)

Among the native defects, the two relaxed states gave these values.

| State | E_defect − E_perfect (eV) | Far atoms' constant (V) | E_corr (eV) | E_f against the pure elements, at E_F = 0 (eV) |
|---|---|---|---|---|
| Se-on-Pb antisite at +2 | 38.074 | 0.142 | 0.117 | 1.08 |
| Se-on-Pb antisite at +1 | 41.081 | 0.076 | 0.024 | 1.68 |

At charge +2, with the atoms of charge +1, VASP ended with these iterations and levels, in eV.

```
       N       E                     dE             d eps       ncg     rms          rms(c)
...
DAV:   5    -0.181009008147E+04    0.10342E+00   -0.96095E-01   992   0.174E+00    0.897E-01
DAV:   6    -0.181008749335E+04    0.25881E-02   -0.18638E-01   904   0.775E-01    0.643E-01
DAV:   7    -0.181008361447E+04    0.38789E-02   -0.82268E-02   824   0.394E-01    0.378E-01
DAV:   8    -0.181008374132E+04   -0.12685E-03   -0.33210E-02   920   0.253E-01    0.257E-01
DAV:   9    -0.181008323473E+04    0.50659E-03   -0.73883E-03   888   0.177E-01    0.112E-01
DAV:  10    -0.181008331668E+04   -0.81954E-04   -0.17491E-03   744   0.907E-02
   1 F= -.18100833E+04 E0= -.18100784E+04  d E =-.988523E-02

  free  energy   TOTEN  =     -1810.08331668 eV
  energy  without entropy=    -1810.07343145  energy(sigma->0) =    -1810.07837406

 k-point     1 :       0.2300    0.2700   -0.2500
  band No.  band energies     occupation
    350       2.1486      2.00000
    351       2.1654      2.00000
    352       2.1791      2.00000
    353       2.2268      2.00000
    354       2.2569      2.00000
    355       2.3056      1.80118
    356       2.3420      0.19883
    357       3.2394      0.00000
    358       3.2888      0.00000
    359       3.3283      0.00000
    360       3.4006      0.00000
    361       3.4697      0.00000
```

This single point took 2 min of wall time on 16 CPU cores. Its potentials at the atoms were these, and are compared with those of the old charge's relaxed cell. Its atoms are Si 1 to 24, Ti 25 to 32, Se 33 to 105 and Pb 106 to 112.

```
       1 -90.3826       2 -90.3290       3 -90.6058       4 -90.2451       5 -90.5106
       6 -90.5405       7 -90.3351       8 -90.3631       9 -90.2310      10 -90.2683
      11 -90.5012      12 -90.4554      13 -90.4376      14 -90.3482      15 -90.2984
      16 -90.2228      17 -90.4932      18 -90.7095      19 -90.3107      20 -90.3406
      21 -90.2508      22 -90.2723      23 -90.5013      24 -90.4749      25 -60.1057
      26 -59.9907      27 -59.9431      28 -59.9753      29 -60.1043      30 -60.0846
      31 -59.9919      32 -60.0649      33 -59.4900      34 -59.4405      35 -59.5772
      36 -59.3953      37 -59.8032      38 -59.5674      39 -59.3941      40 -59.4910
      41 -59.5062      42 -59.7992      43 -59.6487      44 -59.4983      45 -58.8817
      46 -60.6152      47 -59.5583      48 -59.5624      49 -58.8958      50 -59.3325
      51 -59.4925      52 -59.3889      53 -59.4827      54 -59.3789      55 -59.5723
      56 -59.2770      57 -59.3903      58 -59.5729      59 -59.5780      60 -59.4598
      61 -59.7199      62 -59.5340      63 -60.2278      64 -59.5548      65 -59.5207
      66 -59.6115      67 -58.8516      68 -59.3444      69 -61.1326      70 -59.4035
      71 -59.4647      72 -59.5447      73 -59.4211      74 -59.7364      75 -59.3945
      76 -59.4309      77 -59.7737      78 -59.5047      79 -59.5559      80 -59.6644
      81 -59.5063      82 -58.8321      83 -59.5556      84 -59.5515      85 -59.5496
      86 -58.8899      87 -59.2898      88 -59.5239      89 -59.3529      90 -59.5159
      91 -59.3853      92 -59.6566      93 -59.3205      94 -59.3582      95 -59.5591
      96 -59.4877      97 -59.5142      98 -59.7227      99 -59.5396     100 -58.9441
     101 -59.4499     102 -59.4743     103 -59.5871     104 -58.8136     105 -59.3365
     106-100.5794     107-100.5652     108-100.5721     109-100.5747     110-100.5879
     111-100.5939     112-100.5507
```

Here p = −0.426, and C = 0.073 V with a scatter of 0.042 V, so the correction is 0.024 − 0.1748 × (0.574)² + 0.1748 × (1.574)² − (1.574)(0.073) − (+1)(0.076) = +0.208 eV. Charge +2 then relaxes by (−1810.0784 + (0.208)) − (−1810.7631 + (0.117)) = 0.78 eV. At these atoms the hole is spread widely enough to count as a band's, so the defect's own relaxation energy may be larger than this.

At charge +1, with the atoms of charge +2, VASP ended with these iterations and levels, in eV.

```
       N       E                     dE             d eps       ncg     rms          rms(c)
...
DAV:  18    -0.180751146800E+04   -0.14525E-02   -0.12191E-02  1744   0.212E-01    0.568E-01
DAV:  19    -0.180751215347E+04   -0.68547E-03   -0.52683E-03  1696   0.138E-01    0.472E-01
DAV:  20    -0.180751303912E+04   -0.88565E-03   -0.91784E-03  1720   0.195E-01    0.327E-01
DAV:  21    -0.180751343489E+04   -0.39577E-03   -0.76797E-03  1800   0.167E-01    0.202E-01
DAV:  22    -0.180751372742E+04   -0.29254E-03   -0.24864E-03  1608   0.778E-02    0.177E-01
DAV:  23    -0.180751380919E+04   -0.81764E-04   -0.38039E-04   848   0.449E-02
   1 F= -.18075138E+04 E0= -.18075135E+04  d E =-.635016E-03  mag=     1.0000

  free  energy   TOTEN  =     -1807.51380919 eV
  energy  without entropy=    -1807.51317417  energy(sigma->0) =    -1807.51349168

 spin component 1
 k-point     1 :       0.2300    0.2700   -0.2500
  band No.  band energies     occupation
    351       2.2341      1.00000
    352       2.2725      1.00000
    353       2.3121      1.00000
    354       2.3835      1.00000
    355       2.4688      1.00000
    356       3.2812      0.99178
    357       3.3491      0.00822
    358       3.3923      0.00000
    359       3.4347      0.00000
    360       3.6028      0.00000
    361       3.6935      0.00000
    362       3.7274      0.00000
 spin component 2
 k-point     1 :       0.2300    0.2700   -0.2500
  band No.  band energies     occupation
    350       2.1966      1.00000
    351       2.2341      1.00000
    352       2.2728      1.00000
    353       2.3136      1.00000
    354       2.3906      1.00000
    355       2.4712      1.00000
    356       3.3786      0.00000
    357       3.4592      0.00000
    358       3.6173      0.00000
    359       3.6669      0.00000
    360       3.7243      0.00000
    361       3.8055      0.00000
```

This single point took 7 min of wall time on 16 CPU cores. Its potentials at the atoms were these, and are compared with those of the old charge's relaxed cell. Its atoms are Si 1 to 24, Ti 25 to 32, Se 33 to 105 and Pb 106 to 112.

```
       1 -90.4278       2 -90.4044       3 -90.4590       4 -90.2757       5 -90.4963
       6 -90.3931       7 -90.4976       8 -90.6727       9 -90.2603      10 -90.7380
      11 -90.5181      12 -90.3694      13 -90.4438      14 -90.3973      15 -90.2400
      16 -90.2738      17 -90.4394      18 -90.5653      19 -90.4079      20 -90.5708
      21 -90.2718      22 -90.5260      23 -90.5201      24 -90.3453      25 -59.9791
      26 -59.8254      27 -59.5765      28 -59.7299      29 -59.9187      30 -59.9239
      31 -59.3734      32 -59.5030      33 -59.2808      34 -59.2623      35 -59.2840
      36 -59.4741      37 -59.6419      38 -59.4776      39 -59.4329      40 -59.4909
      41 -59.4776      42 -59.6374      43 -59.6208      44 -59.5328      45 -58.8033
      46 -60.3760      47 -59.4325      48 -59.6468      49 -60.3094      50 -59.3469
      51 -59.0936      52 -59.2413      53 -59.2893      54 -59.6428      55 -59.3667
      56 -59.3438      57 -59.6102      58 -59.6329      59 -59.6123      60 -59.4354
      61 -59.5355      62 -59.7493      63 -59.8972      64 -59.2751      65 -60.3626
      66 -60.0017      67 -58.8034      68 -59.8029      69 -60.4177      70 -59.2147
      71 -59.2950      72 -59.4223      73 -59.4659      74 -59.5744      75 -59.3591
      76 -59.4411      77 -59.6990      78 -59.4333      79 -59.4624      80 -59.5325
      81 -59.5117      82 -58.7875      83 -59.3873      84 -59.4300      85 -59.6291
      86 -59.3374      87 -59.3370      88 -59.0777      89 -58.8776      90 -59.2507
      91 -59.5164      92 -59.4454      93 -59.3773      94 -59.4866      95 -59.5907
      96 -59.2628      97 -59.4501      98 -59.4942      99 -59.6512     100 -58.7274
     101 -59.2986     102 -59.3792     103 -59.8922     104 -58.8215     105 -59.6073
     106-100.5677     107-100.5189     108-101.0176     109-100.4511     110-100.5407
     111-100.4929     112-100.6229
```

Here p = −0.851, and C = −0.020 V with a scatter of 0.033 V, so the correction is 0.117 − 0.1748 × (1.149)² + 0.1748 × (0.149)² − (0.149)(−0.020) − (−1)(0.142) = +0.035 eV. Charge +1 then relaxes by (−1807.5135 + (0.035)) − (−1807.7557 + (0.024)) = 0.25 eV. At these atoms the electron is spread widely enough to count as a band's, so the defect's own relaxation energy may be larger than this.

The level is the difference of the two formation energies, 1.68 − (1.08) = 0.60 eV above the valence band. Charge +1 is never the lowest, so it is metastable. No band shape: the two structures differ by up to 1.2 Å, by a rebuilding or a change of site, so absorption and emission needn't belong to one cycle. A carrier spread out at the other charge's atoms, so the marked energies may be only bounds, with no band shape.

| The carrier comes from or goes to the | Zero-phonon line (eV) | Absorption (eV) | Emission (eV) | Width at 300 K (eV) |
|---|---|---|---|---|
| conduction band | 1.36 − 0.60 = 0.76 | 0.76 + 0.78 = 1.54 ± 0.09 or more | 0.76 − 0.25 = 0.51 ± 0.15 or less |  |
| valence band | 0.60 | 0.60 + 0.25 = 0.85 ± 0.15 or more | 0.60 − 0.78 = −0.18 ± 0.09 or less (so no light) |  |

## The Pb interstitial (+2/+1)

Among the native defects, the two relaxed states gave these values.

| State | E_defect − E_perfect (eV) | Far atoms' constant (V) | E_corr (eV) | E_f against the pure elements, at E_F = 0 (eV) |
|---|---|---|---|---|
| Pb interstitial at +2 | −62.870 | −0.095 | 0.592 | −1.74 |
| Pb interstitial at +1 | −59.485 | −0.139 | 0.239 | −1.03 |

At charge +2, with the atoms of charge +1, VASP ended with these iterations and levels, in eV.

```
       N       E                     dE             d eps       ncg     rms          rms(c)
...
DAV:   6    -0.191152755597E+04    0.45445E-01   -0.34467E-01   992   0.119E+00    0.781E-01
DAV:   7    -0.191152461978E+04    0.29362E-02   -0.59446E-02   936   0.504E-01    0.636E-01
DAV:   8    -0.191152254360E+04    0.20762E-02   -0.35443E-02   976   0.343E-01    0.287E-01
DAV:   9    -0.191152225922E+04    0.28439E-03   -0.81589E-03   904   0.203E-01    0.137E-01
DAV:  10    -0.191152229226E+04   -0.33043E-04   -0.25821E-03   888   0.110E-01    0.119E-01
DAV:  11    -0.191152220751E+04    0.84755E-04   -0.42649E-04   472   0.596E-02
   1 F= -.19115222E+04 E0= -.19115222E+04  d E =-.289236E-38

  free  energy   TOTEN  =     -1911.52220751 eV
  energy  without entropy=    -1911.52220751  energy(sigma->0) =    -1911.52220751

 k-point     1 :       0.2300    0.2700   -0.2500
  band No.  band energies     occupation
    361       2.3561      2.00000
    362       2.3820      2.00000
    363       2.4023      2.00000
    364       2.4388      2.00000
    365       2.4676      2.00000
    366       2.5452      2.00000
    367       3.2021      0.00000
    368       3.4999      0.00000
    369       3.5394      0.00000
    370       3.5550      0.00000
    371       3.6190      0.00000
    372       3.7172      0.00000
```

This single point took 4 min of wall time on 16 CPU cores. Its potentials at the atoms were these, and are compared with those of the old charge's relaxed cell. Its atoms are Si 1 to 24, Ti 25 to 32, Se 33 to 104 and Pb 105 to 113.

```
       1 -90.2446       2 -90.1064       3 -90.3179       4 -89.9575       5 -90.1599
       6 -90.2806       7 -90.4855       8 -90.4848       9 -90.2328      10 -90.1474
      11 -90.3163      12 -90.4989      13 -90.1805      14 -90.0719      15 -90.1703
      16 -89.9560      17 -90.1815      18 -90.3351      19 -90.2019      20 -90.1970
      21 -90.1672      22 -90.0778      23 -90.3262      24 -90.3460      25 -59.7998
      26 -59.7163      27 -59.9478      28 -60.0847      29 -59.7409      30 -59.7075
      31 -59.8208      32 -59.8567      33 -59.0956      34 -59.1458      35 -59.2806
      36 -59.2060      37 -59.4966      38 -59.3315      39 -59.2203      40 -59.5861
      41 -59.1932      42 -59.4152      43 -59.2670      44 -59.1855      45 -58.6598
      46 -59.3909      47 -59.2086      48 -59.3006      49 -58.6412      50 -59.0077
      51 -59.4649      52 -59.3295      53 -59.6919      54 -59.4893      55 -59.4703
      56 -59.2195      57 -60.0744      58 -59.5985      59 -59.3186      60 -59.8167
      61 -59.5388      62 -59.3547      63 -59.1811      64 -59.4145      65 -59.2651
      66 -59.4948      67 -58.5278      68 -59.3517      69 -59.0288      70 -59.1057
      71 -59.1846      72 -59.1249      73 -59.4126      74 -59.1907      75 -59.1515
      76 -59.4663      77 -59.2051      78 -59.3371      79 -59.2981      80 -59.1928
      81 -58.7493      82 -59.2284      83 -59.2421      84 -59.2861      85 -58.5991
      86 -59.0222      87 -59.2416      88 -59.1057      89 -59.3087      90 -59.2372
      91 -59.4511      92 -59.2843      93 -59.2264      94 -59.4281      95 -59.2525
      96 -59.4155      97 -59.5442      98 -59.3395      99 -58.7771     100 -59.4275
     101 -59.2336     102 -59.4178     103 -58.5529     104 -59.1773     105-100.5231
     106-100.3324     107-100.4339     108-100.2861     109-100.3994     110-100.3134
     111-100.4462     112-100.2895     113-100.7782
```

Here p = −0.426, and C = 0.017 V with a scatter of 0.029 V, so the correction is 0.239 − 0.1748 × (0.574)² + 0.1748 × (1.574)² − (1.574)(0.017) − (+1)(−0.139) = +0.727 eV. Charge +2 then relaxes by (−1911.5222 + (0.727)) − (−1911.7063 + (0.592)) = 0.32 eV.

At charge +1, with the atoms of charge +2, VASP ended with these iterations and levels, in eV.

```
       N       E                     dE             d eps       ncg     rms          rms(c)
...
DAV:  17    -0.190818487402E+04    0.33955E-02   -0.18399E-02  1816   0.262E-01    0.488E-01
DAV:  18    -0.190818709344E+04   -0.22194E-02   -0.59184E-03  1728   0.153E-01    0.357E-01
DAV:  19    -0.190818776396E+04   -0.67052E-03   -0.25843E-03  1632   0.102E-01    0.378E-01
DAV:  20    -0.190818809148E+04   -0.32751E-03   -0.11317E-03  1328   0.718E-02    0.435E-01
DAV:  21    -0.190818846173E+04   -0.37026E-03   -0.18833E-03  1520   0.783E-02    0.466E-01
DAV:  22    -0.190818843157E+04    0.30159E-04   -0.10775E-03  1320   0.589E-02
   1 F= -.19081884E+04 E0= -.19081858E+04  d E =-.527178E-02  mag=     1.0000

  free  energy   TOTEN  =     -1908.18843157 eV
  energy  without entropy=    -1908.18315980  energy(sigma->0) =    -1908.18579569

 spin component 1
 k-point     1 :       0.2300    0.2700   -0.2500
  band No.  band energies     occupation
    362       2.4111      1.00000
    363       2.4303      1.00000
    364       2.4533      1.00000
    365       2.5132      1.00000
    366       2.6355      1.00000
    367       3.5272      0.89137
    368       3.5621      0.10860
    369       3.6019      0.00003
    370       3.6502      0.00000
    371       3.8486      0.00000
    372       3.8904      0.00000
    373       3.9482      0.00000
 spin component 2
 k-point     1 :       0.2300    0.2700   -0.2500
  band No.  band energies     occupation
    361       2.3809      1.00000
    362       2.4103      1.00000
    363       2.4306      1.00000
    364       2.4530      1.00000
    365       2.5189      1.00000
    366       2.6411      1.00000
    367       3.7147      0.00000
    368       3.7533      0.00000
    369       3.8791      0.00000
    370       3.9248      0.00000
    371       3.9436      0.00000
    372       4.0144      0.00000
```

This single point took 10 min of wall time on 16 CPU cores. Its potentials at the atoms were these, and are compared with those of the old charge's relaxed cell. Its atoms are Si 1 to 24, Ti 25 to 32, Se 33 to 104 and Pb 105 to 113.

```
       1 -90.3827       2 -90.2559       3 -90.3968       4 -90.0642       5 -90.1634
       6 -90.2888       7 -90.5938       8 -90.5976       9 -90.3161      10 -90.2181
      11 -90.1984      12 -90.3930      13 -90.3221      14 -90.2151      15 -90.2661
      16 -90.0584      17 -90.1696      18 -90.3081      19 -90.3127      20 -90.3050
      21 -90.2338      22 -90.1530      23 -90.1911      24 -90.2063      25 -59.5419
      26 -59.4531      27 -59.3097      28 -59.4051      29 -59.6567      30 -59.6227
      31 -59.6139      32 -59.6432      33 -58.8625      34 -58.9419      35 -59.2372
      36 -59.3590      37 -59.4033      38 -59.4648      39 -59.3595      40 -59.7001
      41 -59.1515      42 -59.4664      43 -59.2278      44 -59.2592      45 -58.7400
      46 -59.2815      47 -59.1640      48 -59.4429      49 -58.6772      50 -59.1455
      51 -58.8868      52 -58.7586      53 -59.5004      54 -59.5989      55 -59.2777
      56 -59.3225      57 -60.1685      58 -59.6969      59 -59.0936      60 -59.8016
      61 -59.2790      62 -59.3596      63 -59.1836      64 -59.2845      65 -59.0578
      66 -59.5905      67 -58.5959      68 -59.4716      69 -58.9730      70 -59.0516
      71 -59.1725      72 -59.2776      73 -59.3781      74 -59.3218      75 -59.2957
      76 -59.5827      77 -59.1999      78 -59.4081      79 -59.2366      80 -59.2692
      81 -58.7697      82 -59.2037      83 -59.1418      84 -59.4201      85 -58.6617
      86 -59.1696      87 -59.0787      88 -58.9407      89 -59.1841      90 -59.3506
      91 -59.1951      92 -59.3876      93 -59.3457      94 -59.5173      95 -59.1344
      96 -59.4141      97 -59.3432      98 -59.3256      99 -58.8302     100 -59.2079
     101 -59.0968     102 -59.5065     103 -58.5952     104 -59.2770     105-100.4477
     106-100.2946     107-100.4210     108-100.2629     109-100.3940     110-100.3366
     111-100.4554     112-100.2988     113-100.8099
```

Here p = −0.851, and C = −0.090 V with a scatter of 0.107 V, so the correction is 0.592 − 0.1748 × (1.149)² + 0.1748 × (0.149)² − (0.149)(−0.090) − (−1)(−0.095) = +0.283 eV. Charge +1 then relaxes by (−1908.1858 + (0.283)) − (−1908.3216 + (0.239)) = 0.18 eV. At these atoms the electron is spread widely enough to count as a band's, so the defect's own relaxation energy may be larger than this.

The level is the difference of the two formation energies, −1.03 − (−1.74) = 0.71 eV above the valence band. At charge +1 the electron is on a host Ti 5.0 Å away. A carrier spread out at the other charge's atoms, so the marked energies may be only bounds, with no band shape.

| The carrier comes from or goes to the | Zero-phonon line (eV) | Absorption (eV) | Emission (eV) | Width at 300 K (eV) |
|---|---|---|---|---|
| conduction band | 1.36 − 0.71 = 0.64 | 0.64 + 0.32 = 0.96 ± 0.09 | 0.64 − 0.18 = 0.46 ± 0.05 or less |  |
| valence band | 0.71 | 0.71 + 0.18 = 0.89 ± 0.05 or more | 0.71 − 0.32 = 0.40 ± 0.09 |  |

## Limits

Only two points fix each parabola, so a large change of structure is described roughly. No transition's strength was calculated, nor the rate at which it would pass without light, so these are where bands would lie and not how bright they would be. An absorption above the gap would be hidden by the crystal's own. The error bars leave out the cell's size and the functional. The Si-on-Ti antisite (−1/−2) is left out, as the orbital that would be filled or emptied is centred far from the defect.
